# A search under pressure: TlAgAs3AuO9

DFT here is VASP in r²SCAN+rVV10.

S374 at 15 GPa, as DFT relaxed it:
C2; a 13.789, b 8.169, c 6.959, α 90.0, β 118.5, γ 90.0
Tl 4c 0.212 0.320 0.403
Ag 4c 0.602 0.457 0.186
As 4c 0.331 0.641 0.172
As 4c 0.832 0.481 0.167
As 2b 0.000 0.650 0.500
As 2b 0.000 0.980 0.500
Au 2a 0.000 0.299 0.000
Au 2a 0.000 0.649 0.000
O 4c 0.224 0.498 0.123
O 4c 0.747 0.313 0.162
O 4c 0.437 0.495 0.205
O 4c 0.934 0.637 0.200
O 4c 0.895 0.505 0.458
O 4c 0.724 0.626 0.124
O 4c 0.085 0.814 0.495
O 4c 0.893 0.123 0.463
O 4c 0.925 0.311 0.185
Tl has 6 O at 2.50–2.80 Å; Ag has 6 O at 2.35–2.76 Å; As has 6 O at 1.79–1.86 Å; Au has 2 O at 2.00–2.01 Å.

VASP's OSZICAR for S374 at 15 GPa, and the stress from its OUTCAR, to which the script adds a correction for the finite basis (the Pulay stress):
       N       E                     dE             d eps       ncg     rms          rms(c)
DAV:   1    -0.461587252674E+03   -0.46159E+03   -0.66134E+00 12344   0.230E+01    0.508E+00
DAV:   2    -0.461667394410E+03   -0.80142E-01   -0.11713E+00 14992   0.110E+01    0.407E+00
DAV:   3    -0.461672203002E+03   -0.48086E-02   -0.17347E-01 14840   0.458E+00    0.115E+00
DAV:   4    -0.461673250352E+03   -0.10473E-02   -0.42891E-02 13448   0.339E+00    0.241E-01
DAV:   5    -0.461675568215E+03   -0.23179E-02   -0.26401E-02 14720   0.126E+00    0.117E-01
DAV:   6    -0.461676314206E+03   -0.74599E-03   -0.81735E-03 12752   0.910E-01    0.525E-02
DAV:   7    -0.461676684021E+03   -0.36982E-03   -0.38791E-03 10976   0.536E-01    0.217E-02
DAV:   8    -0.461677036413E+03   -0.35239E-03   -0.34282E-03 15312   0.225E-01    0.140E-02
DAV:   9    -0.461677049355E+03   -0.12943E-04   -0.13139E-04  8848   0.843E-02    0.973E-03
DAV:  10    -0.461677058869E+03   -0.95134E-05   -0.83398E-05  8776   0.382E-02    0.719E-03
DAV:  11    -0.461677062147E+03   -0.32781E-05   -0.21032E-05  7744   0.284E-02
   1 F= -.46167706E+03 E0= -.46167706E+03  d E =-.172456-105
  in kB     147.06212   147.22121   147.42283     0.00000    -0.00000     0.08965
  external pressure =      147.24 kB  Pullay stress =        0.00 kB

S32 at 15 GPa, as DFT relaxed it:
C2/m; a 14.139, b 8.160, c 6.195, α 90.0, β 102.6, γ 90.0
Tl 4i 0.627 0.500 0.519
Ag 4i 0.674 0.000 0.505
As 8j 0.669 0.831 0.004
As 4g 0.000 0.836 0.000
Au 4h 0.000 0.682 0.500
O 4i 0.637 0.000 0.163
O 8j 0.956 0.679 0.170
O 8j 0.788 0.809 0.176
O 4i 0.701 0.000 0.845
O 8j 0.880 0.813 0.836
O 4i 0.971 0.000 0.169
Tl has 6 O at 2.54–2.74 Å; Ag has 2 O at 2.06 Å; As has 6 O at 1.78–1.86 Å; Au has 2 O at 2.00 Å; As–As contacts of 2.65 Å.

VASP's OSZICAR for S32 at 15 GPa, and the stress from its OUTCAR, to which the script adds a correction for the finite basis (the Pulay stress):
       N       E                     dE             d eps       ncg     rms          rms(c)
DAV:   1    -0.461880717786E+03   -0.46188E+03   -0.66867E+00 12688   0.220E+01    0.410E+00
DAV:   2    -0.461938536725E+03   -0.57819E-01   -0.12259E+00 14976   0.116E+01    0.449E+00
DAV:   3    -0.461948612440E+03   -0.10076E-01   -0.15086E-01 14256   0.264E+00    0.398E+00
DAV:   4    -0.461950300089E+03   -0.16876E-02   -0.55663E-02 13944   0.674E+00    0.655E-01
DAV:   5    -0.461946895563E+03    0.34045E-02   -0.27031E-02 14208   0.212E+00    0.556E-01
DAV:   6    -0.461945686757E+03    0.12088E-02   -0.78104E-03 15488   0.142E+00    0.239E-01
DAV:   7    -0.461945607592E+03    0.79165E-04   -0.31929E-03 15624   0.923E-01    0.985E-02
DAV:   8    -0.461946029599E+03   -0.42201E-03   -0.44780E-03 12016   0.352E-01    0.750E-02
DAV:   9    -0.461946041959E+03   -0.12360E-04   -0.26048E-04 13168   0.166E-01    0.371E-02
DAV:  10    -0.461946043805E+03   -0.18461E-05   -0.10703E-04 10640   0.168E-01    0.973E-03
DAV:  11    -0.461946051813E+03   -0.80077E-05   -0.10680E-04 10424   0.617E-02    0.648E-03
DAV:  12    -0.461946053623E+03   -0.18101E-05   -0.31599E-05  7256   0.700E-02
   1 F= -.46194605E+03 E0= -.46194605E+03  d E =-.674696E-18
  in kB     145.49773   145.46863   145.19073     0.00000    -0.00000     0.35879
  external pressure =      145.39 kB  Pullay stress =        0.00 kB

S581 at 15 GPa, as DFT relaxed it:
C2; a 12.176, b 8.173, c 8.360, α 90.0, β 124.0, γ 90.0
Tl 4c 0.700 0.516 0.420
Ag 4c 0.590 0.876 0.198
As 4c 0.332 0.689 0.171
As 4c 0.664 0.351 0.827
As 2b 0.000 0.687 0.500
As 2b 0.500 0.855 0.500
Au 2a 0.000 0.685 0.000
Au 2a 0.000 0.034 0.000
O 4c 0.508 0.707 0.344
O 4c 0.155 0.697 0.980
O 4c 0.804 0.019 0.278
O 4c 0.339 0.835 0.014
O 4c 0.991 0.834 0.655
O 4c 0.177 0.709 0.678
O 4c 0.977 0.519 0.622
O 4c 0.855 0.021 0.043
O 4c 0.678 0.831 0.677
Tl has 6 O at 2.53–2.81 Å; Ag has 6 O at 2.39–2.77 Å; As has 6 O at 1.77–1.86 Å; Au has 2 O at 1.99 Å.

VASP's OSZICAR for S581 at 15 GPa, and the stress from its OUTCAR, to which the script adds a correction for the finite basis (the Pulay stress):
       N       E                     dE             d eps       ncg     rms          rms(c)
DAV:   1    -0.461509743377E+03   -0.46151E+03   -0.66065E+00 12792   0.237E+01    0.535E+00
DAV:   2    -0.461582554267E+03   -0.72811E-01   -0.11582E+00 14912   0.102E+01    0.400E+00
DAV:   3    -0.461591481309E+03   -0.89270E-02   -0.22032E-01 15016   0.473E+00    0.113E+00
DAV:   4    -0.461592535637E+03   -0.10543E-02   -0.48699E-02 12504   0.373E+00    0.241E-01
DAV:   5    -0.461594762710E+03   -0.22271E-02   -0.27842E-02 15248   0.134E+00    0.121E-01
DAV:   6    -0.461595882056E+03   -0.11193E-02   -0.11415E-02 13224   0.812E-01    0.545E-02
DAV:   7    -0.461596099784E+03   -0.21773E-03   -0.24192E-03 10696   0.551E-01    0.187E-02
DAV:   8    -0.461596396777E+03   -0.29699E-03   -0.29333E-03 14520   0.238E-01    0.103E-02
DAV:   9    -0.461596435563E+03   -0.38786E-04   -0.38948E-04  9280   0.807E-02    0.103E-02
DAV:  10    -0.461596435470E+03    0.93176E-07   -0.14776E-05  7680   0.727E-02
   1 F= -.46159644E+03 E0= -.46159644E+03  d E =-.328560-100
  in kB     146.44782   147.02998   147.69895    -0.00000    -0.00000     0.05555
  external pressure =      147.06 kB  Pullay stress =        0.00 kB

TlAs2O6 at 15 GPa, as DFT relaxed it:
P-1; a 5.039, b 5.947, c 6.840, α 65.7, β 69.5, γ 76.7
Tl 2i 0.333 0.811 0.579
As 2i 0.719 0.837 0.949
As 2i 0.135 0.597 0.265
O 2i 0.593 0.996 0.142
O 2i 0.841 0.722 0.722
O 2i 0.088 0.898 0.279
O 2i 0.036 0.700 0.018
O 2i 0.777 0.540 0.459
O 2i 0.516 0.578 0.148
Tl has 10 O at 2.41–2.86 Å; As has 6 O at 1.75–1.89 Å; Tl–Tl contacts of 2.74 Å.

VASP's OSZICAR for TlAs2O6 at 15 GPa, and the stress from its OUTCAR, to which the script adds a correction for the finite basis (the Pulay stress):
       N       E                     dE             d eps       ncg     rms          rms(c)
DAV:   1    -0.252223000514E+03   -0.25222E+03   -0.38581E+00 11352   0.183E+01    0.178E+00
DAV:   2    -0.252246423812E+03   -0.23423E-01   -0.38826E-01 13952   0.457E+00    0.987E-01
DAV:   3    -0.252245607125E+03    0.81669E-03   -0.32345E-02 12768   0.162E+00    0.301E-01
DAV:   4    -0.252245502968E+03    0.10416E-03   -0.41029E-03 11352   0.707E-01    0.148E-01
DAV:   5    -0.252245476853E+03    0.26115E-04   -0.11166E-03 15072   0.262E-01    0.221E-02
DAV:   6    -0.252245487812E+03   -0.10959E-04   -0.12514E-04 11696   0.101E-01    0.104E-02
DAV:   7    -0.252245495487E+03   -0.76746E-05   -0.13605E-05  7672   0.353E-02    0.450E-03
DAV:   8    -0.252245497000E+03   -0.15137E-05   -0.52101E-06  6424   0.277E-02
   1 F= -.25224550E+03 E0= -.25224550E+03  d E =-.282128E-36
  in kB     147.64722   147.22220   147.05622     0.03338    -0.48825    -0.16969
  external pressure =      147.31 kB  Pullay stress =        0.00 kB

AgAsO3 at 15 GPa, as DFT relaxed it:
R-3c; a 4.774, b 4.774, c 32.688, α 90.0, β 90.0, γ 120.0
Ag 12c 0.333 0.667 0.093
As 12c 0.000 0.000 0.168
O 36f 0.957 0.287 0.135
Ag has 6 O at 2.28–2.49 Å; As has 6 O at 1.80–1.83 Å.

VASP's OSZICAR for AgAsO3 at 15 GPa, and the stress from its OUTCAR, to which the script adds a correction for the finite basis (the Pulay stress):
       N       E                     dE             d eps       ncg     rms          rms(c)
DAV:   1    -0.221354497256E+03   -0.22135E+03   -0.49360E+00  7672   0.169E+01    0.210E+00
DAV:   2    -0.221360174694E+03   -0.56774E-02   -0.36833E-01  8672   0.529E+00    0.128E+00
DAV:   3    -0.221355984947E+03    0.41897E-02   -0.43530E-02  8928   0.145E+00    0.402E-01
DAV:   4    -0.221355478087E+03    0.50686E-03   -0.50462E-03  6960   0.761E-01    0.147E-01
DAV:   5    -0.221355489737E+03   -0.11650E-04   -0.14529E-03  9808   0.198E-01    0.402E-02
DAV:   6    -0.221355522278E+03   -0.32542E-04   -0.73693E-05  8152   0.725E-02    0.189E-02
DAV:   7    -0.221355522666E+03   -0.38770E-06   -0.12033E-05  4408   0.296E-02
   1 F= -.22135552E+03 E0= -.22135552E+03  d E =-.110503E-19
  in kB     145.27349   145.27349   145.20171     0.00000    -0.00000     0.00000
  external pressure =      145.25 kB  Pullay stress =        0.00 kB

Au at 15 GPa, as DFT relaxed it:
Fm-3m; a 4.004, b 4.004, c 4.004, α 90.0, β 90.0, γ 90.0
Au 4a 0.000 0.000 0.000
Au has 12 neighbours at 2.83 Å.

VASP's OSZICAR for Au at 15 GPa, and the stress from its OUTCAR, to which the script adds a correction for the finite basis (the Pulay stress):
       N       E                     dE             d eps       ncg     rms          rms(c)
DAV:   1    -0.493865476388E+02   -0.49387E+02   -0.58584E-01  7992   0.126E+01    0.523E+00
DAV:   2    -0.493754748382E+02    0.11073E-01   -0.74667E-03  7856   0.159E+00    0.340E+00
DAV:   3    -0.493748267335E+02    0.64810E-03   -0.31745E-03  7944   0.834E-01    0.539E-01
DAV:   4    -0.493747036350E+02    0.12310E-03   -0.25968E-04  7568   0.436E-01    0.301E-02
DAV:   5    -0.493747127444E+02   -0.91093E-05   -0.13317E-05  6840   0.359E-02    0.212E-02
DAV:   6    -0.493747147326E+02   -0.19883E-05   -0.29098E-07  6080   0.127E-02    0.113E-03
DAV:   7    -0.493747148060E+02   -0.73374E-07   -0.73737E-08  3912   0.280E-03
   1 F= -.49374715E+02 E0= -.49374213E+02  d E =-.100374E-02
  in kB     148.97185   148.97185   148.97185     0.00000     0.00000    -0.00000
  external pressure =      148.97 kB  Pullay stress =        0.00 kB
